# Thermal expansion and heat capacity: Sr3Y13Al4, polymorph S6

Sr3Y13Al4 is treated as an alloy, with no charges.

Thermal expansion and heat capacity of polymorph S6, from harmonic phonons in the learned potential
| At 300 K | Value | Error bar | The bar covers |
| --- | --- | --- | --- |
| Volume expansion, first order (10⁻⁶/K) | 35.0 | ±3.8 | supercell, mesh and strain; the two theories; the overall force ratio to DFT |
| Volume expansion, quasi-harmonic over volume (10⁻⁶/K) | 37.4 | ±3.6 | the two theories; the fit's range; the overall force ratio to DFT |
| Grüneisen parameter, αBV/Cv | 1.01 | ±0.10 | supercell, mesh and strain; the two theories; the overall force ratio to DFT |
| Cp (J/(K mol of atoms)) | 24.30 | ±0.06 | supercell, mesh and strain; the expansion's bar |
| Vibrational entropy (J/(K mol of atoms)) | 40.68 | ±0.25 | supercell, mesh and strain; the overall force ratio to DFT |
| Static bulk modulus (GPa) | 36.3 | ±0.7 | supercell, mesh and strain; the overall force ratio to DFT |
| Bulk modulus, quasi-harmonic over volume (GPa) | 33.6 | ±0.8 | the fit's range; the overall force ratio to DFT |
| Cp (J/(g K)) | 0.318 | ±0.001 | supercell, mesh and strain; the expansion's bar |
| Debye temperature of the hot limit, from the mean square frequency (K) | 262 | not calculated | nothing |

Linear expansion of S6 at 300 K, to first order (10⁻⁶/K)
| Run | Along a | Along b | Along c | Least principal value | Middle | Greatest |
| --- | --- | --- | --- | --- | --- | --- |
| Main | 16.2 | 2.4 | 16.3 | 2.3 | 15.8 | 16.9 |
| Repeated with other settings | 16.2 | 2.3 | 15.5 | 1.7 | 15.5 | 16.2 |

Against temperature
| T (K) | Volume expansion, first order (10⁻⁶/K) | Volume expansion, quasi-harmonic over volume (10⁻⁶/K) | Cp, first order (J/(g K)) | Bulk modulus, quasi-harmonic over volume (GPa) |
| --- | --- | --- | --- | --- |
| 100 | 27.1 | 27.3 | 0.246 | 35.2 |
| 200 | 33.4 | 34.7 | 0.303 | 34.4 |
| 300 | 35.0 | 37.4 | 0.318 | 33.6 |
| 400 | 35.6 | 39.3 | 0.325 | 32.7 |
| 600 | 36.0 | 42.7 | 0.331 | 30.9 |
| 900 | 36.2 | 48.3 | 0.337 | 28.0 |

Sources of the error bar on the first-order volume expansion of S6, added in quadrature
| Source | Arithmetic | Change (10⁻⁶/K) |
| --- | --- | --- |
| supercell, mesh and strain | 33.41 − 34.98 | −1.57 |
| the two theories | 37.44 − 34.98 | 2.46 |
| the overall force ratio to DFT | 34.98 × (0.98²/1.03 − 1) | −2.36 |

Limits and warnings
No bar covers anharmonicity beyond the quasi-harmonic level or the functional's error. The test against DFT enters only as overall ratios of the forces in a fixed cell, and strains nothing, so the potential's error can be far over these bars, most of all in the bulk modulus.
Values above room temperature assume that the phase survives. The electrons' heat capacity is left out.

Wall time and hardware
The relaxation and the phonons at rest, under strain and at each volume, with their tests, in the learned potential, for S6 (40 atoms in the cell): 56 s on one H100 and 20 CPU cores, both shared with up to five other calculations.
